# Carrier masses: Cs6KTlZn6Au4Cl24, polymorph S15

The nominal charges in Cs6KTlZn6Au4Cl24 are Cs +1, K +1, Tl +1, Zn +2, Au +1 and Cl -1.

Band edges (VASP, r²SCAN without spin–orbit coupling; interpolated by BoltzTraP2)
| State | Share that it stands for at 300 K | k-points | Valence top (eV) | Conduction bottom (eV) | Gap (eV) | Fit's miss at held-out points (meV) |
| --- | --- | --- | --- | --- | --- | --- |
| S15 | 1.00 | 59 | 0.704 | 4.353 | 3.649 | 1.7 |

Effective masses at 300 K and a net doping of 10¹⁷ per cm³, in mₑ (BoltzTraP2; the conductivity mass is the harmonic mean of three perpendicular axes; k and [u v w], a lattice direction within 8°, refer to the cell that was run, which may be oblique and unlike the conventional one, and directions in round brackets are Cartesian in its frame; ± is the largest change with a tenth of the k-points left out)
| State | Carriers | Edge's character in the run that relaxed the cell | Edge at k | Valleys there, with spin | Band's width (eV) | Conductivity mass | Lightest | Heaviest | Density-of-states mass |
| --- | --- | --- | --- | --- | --- | --- | --- | --- | --- |
| S15 | holes | Au d 61%, Cl p 25%, Au s 10% | (0.5, 0, 0.5) | 2 | 0.11 | 11.0 ± 0.1 | 4.3 along [1 0 0] | over 30 along (0.00, 0.95, −0.30) | 6.8 |
| S15 | electrons | Au d 31%, Cl p 22%, Au s 20%, Cl s 15% | (0, 0, 0) | 2 | 0.31 | 1.68 ± 0.02 | 1.2 along [2 1 0] | 2.5 along [1 1 2] | 1.4 |

The undoped crystal, with the gap for atoms at rest widened by 2.62 eV, as the dielectric-dependent hybrid of r²SCAN widens it
| State | T (K) | Gap (eV) | N_c (per cm³) | N_v (per cm³) | Carriers of each kind (per cm³) |
| --- | --- | --- | --- | --- | --- |
| S15 | 300 | 6.27 | 4.3×10¹⁹ | 4.4×10²⁰ | 3.0×10⁻³³ |
| S15 | 600 | 6.27 | 1.5×10²⁰ | 8.4×10²⁰ | 1.6×10⁻⁶ |
| S15 | 900 | 6.27 | 2.7×10²⁰ | 1.2×10²¹ | 1600 |

The doped crystal at 300 K with one time between collisions (none for a conductivity mass over 3, and no Hall factor across an axis with such a mass)
| State | Carriers | Hall factor at 10¹⁷, for a field along the lightest, middle and heaviest axes |
| --- | --- | --- |
| S15 | electrons | 1.11, 1.09, 1.02 |

No mobility from the Boltzmann equation
For holes: The holes' conductivity mass is over 3 electron masses, so they would go only about an atomic spacing between collisions, and band transport doesn't describe them.
For electrons: It would need the static permittivity and the elastic constants of this cell from DFT.

Wall time and hardware
VASP, r²SCAN, the density and the bands at 59 k-points, with their fit; 42 atoms; 2490 s on 60 CPUs (Intel Xeon)
BoltzTraP2, four fits of the bands with their transport sums; 42 atoms; 13 s on 4 CPUs (Intel Xeon)
BoltzTraP2, one fit with the sums for the Hall factor; 42 atoms; 7 s on 16 CPUs (AMD EPYC)
